# Ordering by a cluster expansion and Monte Carlo: Er3Bi8Sb

DFT here is VASP in r²SCAN+rVV10.

## The cells

The lattice of Er3Bi8Sb (F3), in its primitive cell (Å, degrees and fractional coordinates), with the shared sites' fillings Sb 0.111, Bi 0.889
Pm; a 10.303, b 4.238, c 16.498, α 90.0, β 90.8, γ 90.0
Sb/Bi 0.076 0.500 0.339
Sb/Bi 0.412 0.000 0.054
Sb/Bi 0.900 0.500 0.186
Er 0.452 0.500 0.375
Er 0.232 0.500 0.137
Sb/Bi 0.230 0.500 0.509
Sb/Bi 0.680 0.000 0.310
Er 0.715 0.000 0.090
Sb/Bi 0.279 0.000 0.278
Sb/Bi 0.022 0.000 0.068
Sb/Bi 0.544 0.500 0.190
Sb/Bi 0.961 0.000 0.480
Er 0.945 0.000 0.868
Sb/Bi 0.468 0.000 0.530
Sb/Bi 0.984 0.500 0.728
Er 0.450 0.500 0.919
Er 0.163 0.000 0.644
Sb/Bi 0.144 0.500 0.944
Sb/Bi 0.632 0.000 0.820
Sb/Bi 0.794 0.000 0.642
Sb/Bi 0.271 0.000 0.821
Sb/Bi 0.418 0.500 0.707
Sb/Bi 0.757 0.500 0.949
Sb/Bi 0.720 0.500 0.488

The last line of VASP's OSZICAR on the fine mesh, in eV for the primitive cell
O1, 24 atoms: 1 F= -.11899101E+04 E0= -.11898958E+04  d E =-.286004E-01
O2, 24 atoms: 1 F= -.11898683E+04 E0= -.11898505E+04  d E =-.354992E-01
O3, 24 atoms: 1 F= -.11898640E+04 E0= -.11898483E+04  d E =-.314846E-01
O4, 24 atoms: 1 F= -.11897870E+04 E0= -.11897696E+04  d E =-.348481E-01
O5, 24 atoms: 1 F= -.11897726E+04 E0= -.11897570E+04  d E =-.312197E-01
O6, 24 atoms: 1 F= -.11897311E+04 E0= -.11897146E+04  d E =-.328508E-01
O7, 24 atoms: 1 F= -.11897104E+04 E0= -.11896962E+04  d E =-.284435E-01
O8, 24 atoms: 1 F= -.11896873E+04 E0= -.11896724E+04  d E =-.299188E-01
O9, 24 atoms: 1 F= -.11896796E+04 E0= -.11896654E+04  d E =-.285801E-01
O10, 24 atoms: 1 F= -.11896762E+04 E0= -.11896600E+04  d E =-.322984E-01
O11, 24 atoms: 1 F= -.11896688E+04 E0= -.11896531E+04  d E =-.313519E-01
O12, 24 atoms: 1 F= -.11896440E+04 E0= -.11896283E+04  d E =-.315794E-01
O13, 24 atoms: 1 F= -.11896100E+04 E0= -.11895950E+04  d E =-.299184E-01
O14, 24 atoms: 1 F= -.11895935E+04 E0= -.11895782E+04  d E =-.307578E-01
O15, 24 atoms: 1 F= -.11895677E+04 E0= -.11895509E+04  d E =-.337341E-01
O16, 24 atoms: 1 F= -.11895095E+04 E0= -.11894917E+04  d E =-.356301E-01
O17, 24 atoms: 1 F= -.11894963E+04 E0= -.11894777E+04  d E =-.371587E-01
O18, 24 atoms: 1 F= -.11894509E+04 E0= -.11894337E+04  d E =-.343072E-01
O19, 24 atoms: 1 F= -.11894083E+04 E0= -.11893907E+04  d E =-.352315E-01
O20, 24 atoms: 1 F= -.11893688E+04 E0= -.11893509E+04  d E =-.359481E-01
O21, 24 atoms: 1 F= -.11893420E+04 E0= -.11893264E+04  d E =-.312024E-01
O22, 24 atoms: 1 F= -.11892051E+04 E0= -.11891888E+04  d E =-.327606E-01

Orderings in DFT, in meV per atom from the lowest. Those without an earlier name are named O with their rank
| Ordering | Atoms | Space group | Volume (Å³/atom) | Gap in r²SCAN+rVV10 (eV) | DFT | Predicted with it left out |
| --- | --- | --- | --- | --- | --- | --- |
| O1 | 24 | Pm | 30.76 | 0.000 | 0.00 | 0.84 |
| O2 | 24 | Pm | 30.58 | 0.000 | 1.89 | 0.94 |
| O3 | 24 | Pm | 30.66 | 0.000 | 1.98 | 2.47 |
| O4 | 24 | Pm | 30.64 | 0.000 | 5.26 | 4.61 |
| O5 | 24 | Pm | 30.65 | 0.000 | 5.78 | 4.78 |
| O6 | 24 | Pm | 30.54 | 0.000 | 7.55 | 6.77 |
| O7 | 24 | Pm | 30.84 | 0.000 | 8.32 | 11.00 |
| O8 | 24 | Pm | 30.62 | 0.000 | 9.31 | 9.72 |
| O9 | 24 | Pm | 30.55 | 0.000 | 9.60 | 10.00 |
| O10 | 24 | Pm | 30.52 | 0.000 | 9.82 | 10.40 |
| O11 | 24 | Pm | 30.62 | 0.000 | 10.11 | 9.65 |
| O12 | 24 | Pm | 30.67 | 0.000 | 11.15 | 14.15 |
| O13 | 24 | Pm | 30.61 | 0.000 | 12.53 | 12.18 |
| O14 | 24 | Pm | 30.59 | 0.000 | 13.23 | 14.40 |
| O15 | 24 | Pm | 30.74 | 0.000 | 14.37 | 15.66 |
| O16 | 24 | Pm | 30.87 | 0.000 | 16.84 | 17.85 |
| O17 | 24 | Pm | 30.64 | 0.000 | 17.42 | 17.07 |
| O18 | 24 | Pm | 30.65 | 0.000 | 19.25 | 18.12 |
| O19 | 24 | Pm | 30.79 | 0.000 | 21.05 | 19.14 |
| O20 | 24 | Pm | 30.72 | 0.000 | 22.71 | 21.39 |
| O21 | 24 | Pm | 30.66 | 0.000 | 23.72 | 22.51 |
| O22 | 24 | Pm | 30.65 | 0.000 | 29.46 | 29.02 |

## The lowest new orderings as DFT relaxed them

O1: a 4.246, b 10.310, c 16.862, α 90.7, β 90.0, γ 90.0
Bi 0.500 0.918 0.668
Sb 0.000 0.581 0.946
Bi 0.500 0.094 0.822
Er 0.500 0.551 0.625
Er 0.500 0.762 0.876
Bi 0.500 0.783 0.494
Bi 0.000 0.324 0.692
Er 0.000 0.287 0.907
Bi 0.000 0.725 0.728
Bi 0.000 0.978 0.938
Bi 0.500 0.454 0.806
Bi 0.000 0.064 0.521
Er 0.000 0.043 0.132
Bi 0.000 0.558 0.472
Bi 0.500 0.010 0.272
Er 0.500 0.554 0.073
Er 0.000 0.821 0.351
Sb 0.500 0.857 0.057
Bi 0.000 0.366 0.171
Bi 0.000 0.193 0.354
Bi 0.000 0.727 0.173
Bi 0.500 0.583 0.283
Bi 0.500 0.242 0.054
Bi 0.500 0.290 0.505
Energy 0.00 meV per atom.

O2: a 4.230, b 10.357, c 16.750, α 90.5, β 90.0, γ 90.0
Bi 0.500 0.086 0.334
Sb 0.000 0.418 0.055
Bi 0.500 0.900 0.182
Er 0.500 0.454 0.376
Er 0.500 0.240 0.128
Bi 0.500 0.223 0.508
Bi 0.000 0.680 0.307
Er 0.000 0.714 0.083
Bi 0.000 0.281 0.274
Bi 0.000 0.022 0.068
Bi 0.500 0.549 0.192
Bi 0.000 0.945 0.479
Er 0.000 0.940 0.873
Bi 0.000 0.451 0.530
Bi 0.500 0.985 0.731
Er 0.500 0.447 0.926
Er 0.000 0.167 0.647
Bi 0.500 0.140 0.943
Bi 0.000 0.623 0.823
Bi 0.000 0.804 0.645
Bi 0.000 0.272 0.823
Bi 0.500 0.430 0.714
Sb 0.500 0.749 0.944
Bi 0.500 0.718 0.493
Energy 1.89 meV per atom.

O3: a 4.231, b 10.351, c 16.805, α 90.8, β 90.0, γ 90.0
Bi 0.500 0.917 0.666
Sb 0.000 0.581 0.945
Bi 0.500 0.096 0.819
Er 0.500 0.551 0.623
Er 0.500 0.762 0.873
Bi 0.500 0.784 0.491
Bi 0.000 0.324 0.691
Er 0.000 0.287 0.908
Bi 0.000 0.724 0.726
Bi 0.000 0.980 0.936
Bi 0.500 0.455 0.805
Bi 0.000 0.056 0.521
Er 0.000 0.046 0.139
Bi 0.000 0.554 0.470
Sb 0.500 0.014 0.274
Er 0.500 0.550 0.074
Er 0.000 0.834 0.351
Bi 0.500 0.857 0.057
Bi 0.000 0.366 0.173
Bi 0.000 0.193 0.357
Bi 0.000 0.723 0.177
Bi 0.500 0.582 0.286
Bi 0.500 0.239 0.055
Bi 0.500 0.288 0.504
Energy 1.98 meV per atom.

O4: a 4.235, b 10.320, c 16.828, α 90.7, β 90.0, γ 90.0
Bi 0.500 0.915 0.666
Sb 0.000 0.582 0.944
Bi 0.500 0.092 0.823
Er 0.500 0.546 0.626
Er 0.500 0.766 0.873
Bi 0.500 0.780 0.493
Bi 0.000 0.320 0.694
Er 0.000 0.284 0.910
Bi 0.000 0.723 0.727
Sb 0.000 0.979 0.935
Bi 0.500 0.453 0.808
Bi 0.000 0.059 0.520
Er 0.000 0.051 0.130
Bi 0.000 0.553 0.472
Bi 0.500 0.012 0.271
Er 0.500 0.554 0.073
Er 0.000 0.826 0.351
Bi 0.500 0.860 0.055
Bi 0.000 0.372 0.175
Bi 0.000 0.194 0.354
Bi 0.000 0.728 0.175
Bi 0.500 0.580 0.284
Bi 0.500 0.246 0.055
Bi 0.500 0.287 0.505
Energy 5.26 meV per atom.

O5: a 4.230, b 10.362, c 16.783, α 90.9, β 90.0, γ 90.0
Bi 0.500 0.085 0.334
Sb 0.000 0.417 0.056
Bi 0.500 0.902 0.182
Er 0.500 0.443 0.372
Er 0.500 0.239 0.132
Bi 0.500 0.218 0.508
Bi 0.000 0.675 0.309
Er 0.000 0.713 0.091
Sb 0.000 0.272 0.275
Bi 0.000 0.021 0.067
Bi 0.500 0.546 0.193
Bi 0.000 0.945 0.479
Er 0.000 0.952 0.867
Bi 0.000 0.449 0.526
Bi 0.500 0.989 0.727
Er 0.500 0.449 0.927
Er 0.000 0.175 0.648
Bi 0.500 0.144 0.944
Bi 0.000 0.632 0.826
Bi 0.000 0.805 0.642
Bi 0.000 0.276 0.824
Bi 0.500 0.422 0.714
Bi 0.500 0.759 0.946
Bi 0.500 0.710 0.492
Energy 5.78 meV per atom.

O6: a 4.222, b 10.378, c 16.728, α 90.6, β 90.0, γ 90.0
Bi 0.500 0.914 0.664
Bi 0.000 0.584 0.946
Bi 0.500 0.099 0.817
Er 0.500 0.545 0.623
Er 0.500 0.766 0.869
Bi 0.500 0.778 0.490
Bi 0.000 0.320 0.692
Er 0.000 0.283 0.916
Bi 0.000 0.720 0.724
Bi 0.000 0.979 0.933
Bi 0.500 0.452 0.808
Bi 0.000 0.054 0.520
Er 0.000 0.055 0.132
Bi 0.000 0.549 0.469
Sb 0.500 0.017 0.270
Er 0.500 0.550 0.078
Er 0.000 0.843 0.351
Bi 0.500 0.857 0.057
Bi 0.000 0.372 0.177
Bi 0.000 0.196 0.355
Bi 0.000 0.726 0.178
Bi 0.500 0.574 0.287
Sb 0.500 0.247 0.057
Bi 0.500 0.284 0.504
Energy 7.55 meV per atom.

O7: a 4.248, b 10.301, c 16.918, α 90.8, β 90.0, γ 90.0
Bi 0.500 0.070 0.325
Sb 0.000 0.424 0.056
Sb 0.500 0.912 0.173
Er 0.500 0.446 0.376
Er 0.500 0.241 0.127
Bi 0.500 0.210 0.503
Bi 0.000 0.672 0.310
Er 0.000 0.719 0.101
Bi 0.000 0.269 0.273
Bi 0.000 0.026 0.061
Bi 0.500 0.545 0.197
Bi 0.000 0.931 0.478
Er 0.000 0.955 0.866
Bi 0.000 0.435 0.528
Bi 0.500 0.991 0.727
Er 0.500 0.452 0.928
Er 0.000 0.178 0.648
Bi 0.500 0.147 0.943
Bi 0.000 0.639 0.831
Bi 0.000 0.807 0.645
Bi 0.000 0.280 0.822
Bi 0.500 0.422 0.715
Bi 0.500 0.762 0.949
Bi 0.500 0.706 0.498
Energy 8.32 meV per atom.

O8: a 4.232, b 10.344, c 16.784, α 90.8, β 90.0, γ 90.0
Bi 0.500 0.916 0.665
Bi 0.000 0.584 0.945
Bi 0.500 0.094 0.820
Er 0.500 0.559 0.629
Er 0.500 0.765 0.868
Bi 0.500 0.784 0.492
Bi 0.000 0.325 0.690
Er 0.000 0.284 0.907
Sb 0.000 0.730 0.725
Bi 0.000 0.976 0.936
Bi 0.500 0.453 0.806
Bi 0.000 0.059 0.521
Er 0.000 0.041 0.131
Bi 0.000 0.553 0.474
Bi 0.500 0.011 0.273
Er 0.500 0.551 0.076
Er 0.000 0.825 0.352
Sb 0.500 0.854 0.055
Bi 0.000 0.363 0.173
Bi 0.000 0.195 0.357
Bi 0.000 0.726 0.175
Bi 0.500 0.582 0.285
Bi 0.500 0.240 0.054
Bi 0.500 0.291 0.507
Energy 9.31 meV per atom.

O9: a 4.224, b 10.340, c 16.789, α 90.7, β 90.0, γ 90.0
Bi 0.500 0.915 0.663
Bi 0.000 0.583 0.945
Bi 0.500 0.091 0.822
Er 0.500 0.546 0.624
Er 0.500 0.770 0.871
Bi 0.500 0.782 0.491
Bi 0.000 0.319 0.693
Er 0.000 0.281 0.909
Bi 0.000 0.723 0.725
Sb 0.000 0.979 0.936
Bi 0.500 0.453 0.807
Bi 0.000 0.055 0.519
Er 0.000 0.047 0.135
Bi 0.000 0.551 0.471
Sb 0.500 0.016 0.271
Er 0.500 0.550 0.078
Er 0.000 0.841 0.351
Bi 0.500 0.858 0.055
Bi 0.000 0.367 0.175
Bi 0.000 0.196 0.355
Bi 0.000 0.726 0.177
Bi 0.500 0.584 0.288
Bi 0.500 0.241 0.056
Bi 0.500 0.288 0.503
Energy 9.60 meV per atom.

O10: a 4.224, b 10.376, c 16.716, α 90.7, β 90.0, γ 90.0
Bi 0.500 0.086 0.335
Bi 0.000 0.415 0.056
Bi 0.500 0.900 0.183
Er 0.500 0.447 0.371
Er 0.500 0.236 0.136
Bi 0.500 0.221 0.509
Bi 0.000 0.678 0.309
Er 0.000 0.717 0.083
Sb 0.000 0.274 0.276
Bi 0.000 0.023 0.069
Bi 0.500 0.549 0.191
Bi 0.000 0.948 0.480
Er 0.000 0.942 0.874
Bi 0.000 0.452 0.526
Bi 0.500 0.988 0.731
Er 0.500 0.450 0.923
Er 0.000 0.168 0.647
Bi 0.500 0.144 0.944
Bi 0.000 0.625 0.821
Bi 0.000 0.806 0.644
Bi 0.000 0.273 0.823
Bi 0.500 0.432 0.714
Sb 0.500 0.751 0.944
Bi 0.500 0.714 0.492
Energy 9.82 meV per atom.

O11: a 4.218, b 10.383, c 16.779, α 91.0, β 90.0, γ 90.0
Bi 0.500 0.914 0.663
Bi 0.000 0.585 0.945
Bi 0.500 0.096 0.818
Er 0.500 0.554 0.627
Er 0.500 0.765 0.865
Bi 0.500 0.781 0.491
Bi 0.000 0.324 0.691
Er 0.000 0.284 0.907
Sb 0.000 0.727 0.724
Bi 0.000 0.979 0.934
Bi 0.500 0.454 0.807
Bi 0.000 0.054 0.520
Er 0.000 0.044 0.137
Bi 0.000 0.549 0.473
Sb 0.500 0.015 0.273
Er 0.500 0.548 0.078
Er 0.000 0.839 0.351
Bi 0.500 0.854 0.056
Bi 0.000 0.364 0.175
Bi 0.000 0.196 0.357
Bi 0.000 0.724 0.178
Bi 0.500 0.585 0.289
Bi 0.500 0.238 0.055
Bi 0.500 0.289 0.505
Energy 10.11 meV per atom.

O12: a 4.224, b 10.370, c 16.807, α 90.8, β 90.0, γ 90.0
Bi 0.500 0.917 0.663
Bi 0.000 0.583 0.946
Bi 0.500 0.093 0.818
Er 0.500 0.550 0.626
Er 0.500 0.763 0.869
Bi 0.500 0.779 0.491
Bi 0.000 0.329 0.697
Er 0.000 0.287 0.901
Bi 0.000 0.726 0.724
Bi 0.000 0.980 0.936
Sb 0.500 0.458 0.806
Bi 0.000 0.055 0.519
Er 0.000 0.044 0.138
Bi 0.000 0.549 0.472
Sb 0.500 0.015 0.274
Er 0.500 0.548 0.079
Er 0.000 0.838 0.352
Bi 0.500 0.854 0.056
Bi 0.000 0.360 0.172
Bi 0.000 0.195 0.356
Bi 0.000 0.724 0.179
Bi 0.500 0.586 0.288
Bi 0.500 0.239 0.053
Bi 0.500 0.287 0.505
Energy 11.15 meV per atom.

O13: a 4.232, b 10.351, c 16.772, α 90.7, β 90.0, γ 90.0
Bi 0.500 0.916 0.659
Bi 0.000 0.583 0.946
Bi 0.500 0.093 0.817
Er 0.500 0.555 0.623
Er 0.500 0.766 0.870
Sb 0.500 0.781 0.491
Bi 0.000 0.326 0.689
Er 0.000 0.283 0.906
Bi 0.000 0.726 0.724
Bi 0.000 0.980 0.936
Bi 0.500 0.455 0.805
Bi 0.000 0.058 0.520
Er 0.000 0.044 0.140
Bi 0.000 0.558 0.471
Sb 0.500 0.012 0.276
Er 0.500 0.549 0.079
Er 0.000 0.833 0.356
Bi 0.500 0.855 0.058
Bi 0.000 0.363 0.174
Bi 0.000 0.195 0.356
Bi 0.000 0.723 0.180
Bi 0.500 0.579 0.288
Bi 0.500 0.238 0.055
Bi 0.500 0.291 0.504
Energy 12.53 meV per atom.

O14: a 4.224, b 10.364, c 16.772, α 90.8, β 90.0, γ 90.0
Bi 0.500 0.917 0.664
Bi 0.000 0.585 0.946
Bi 0.500 0.097 0.818
Er 0.500 0.558 0.628
Er 0.500 0.765 0.866
Bi 0.500 0.784 0.491
Bi 0.000 0.328 0.691
Er 0.000 0.285 0.907
Sb 0.000 0.730 0.724
Bi 0.000 0.978 0.935
Bi 0.500 0.456 0.807
Bi 0.000 0.054 0.520
Er 0.000 0.040 0.135
Bi 0.000 0.551 0.474
Bi 0.500 0.012 0.274
Er 0.500 0.550 0.080
Er 0.000 0.825 0.349
Bi 0.500 0.851 0.057
Bi 0.000 0.359 0.173
Bi 0.000 0.197 0.358
Sb 0.000 0.723 0.176
Bi 0.500 0.587 0.284
Bi 0.500 0.237 0.055
Bi 0.500 0.292 0.507
Energy 13.23 meV per atom.

O15: a 4.224, b 10.339, c 16.897, α 90.0, β 90.0, γ 90.0
Bi 0.000 0.075 0.667
Sb 0.500 0.421 0.944
Bi 0.000 0.903 0.820
Er 0.000 0.440 0.623
Er 0.000 0.239 0.873
Bi 0.000 0.201 0.495
Bi 0.500 0.672 0.689
Er 0.500 0.714 0.906
Bi 0.500 0.270 0.727
Bi 0.500 0.022 0.936
Bi 0.000 0.544 0.804
Bi 0.500 0.924 0.524
Er 0.500 0.960 0.136
Sb 0.500 0.425 0.480
Bi 0.000 0.998 0.275
Er 0.000 0.455 0.073
Er 0.500 0.195 0.352
Bi 0.000 0.148 0.058
Bi 0.500 0.643 0.170
Bi 0.500 0.812 0.355
Bi 0.500 0.285 0.177
Bi 0.000 0.435 0.286
Bi 0.000 0.765 0.053
Bi 0.000 0.692 0.498
Energy 14.37 meV per atom.

O16: a 4.239, b 10.364, c 16.862, α 91.0, β 90.0, γ 90.0
Bi 0.500 0.085 0.334
Sb 0.000 0.417 0.055
Bi 0.500 0.901 0.182
Er 0.500 0.450 0.375
Er 0.500 0.237 0.127
Bi 0.500 0.222 0.507
Bi 0.000 0.676 0.307
Er 0.000 0.710 0.092
Bi 0.000 0.276 0.273
Bi 0.000 0.016 0.067
Bi 0.500 0.544 0.194
Bi 0.000 0.939 0.477
Er 0.000 0.951 0.863
Bi 0.000 0.448 0.527
Bi 0.500 0.995 0.724
Er 0.500 0.447 0.926
Er 0.000 0.194 0.650
Bi 0.500 0.138 0.945
Bi 0.000 0.632 0.826
Bi 0.000 0.812 0.642
Bi 0.000 0.269 0.829
Sb 0.500 0.409 0.725
Bi 0.500 0.756 0.944
Bi 0.500 0.713 0.492
Energy 16.84 meV per atom.

## Every temperature

Canonical Monte Carlo (mchammer), cooling 16 boxes of 4×12×2 cells with 1728 shared sites, for about 246 kept sweeps at each temperature. Energies are from the lowest ordering in DFT, and ± is the standard error over the boxes. Vibrations are left out. The random limit has 24.15 meV per atom (± 1.01 over refits, in its height over the lowest ordering's fitted energy), and an entropy of 0.2616 k per atom, from which the rest is integrated. Its error grows on cooling, and can take it below zero
| T (K) | Energy (meV/atom) | Heat capacity (k per shared site) | Entropy (k/atom) | Free energy (meV/atom) |
| --- | --- | --- | --- | --- |
| 40000 | 22.96 ± 0.04 | 0.000 ± 0.000 | 0.2615 | −878.24 |
| 16000 | 21.91 ± 0.02 | 0.002 ± 0.000 | 0.2609 | −337.84 |
| 9000 | 20.50 ± 0.03 | 0.005 ± 0.000 | 0.2595 | −180.76 |
| 6000 | 18.96 ± 0.03 | 0.011 ± 0.000 | 0.2570 | −113.93 |
| 4000 | 16.83 ± 0.03 | 0.023 ± 0.001 | 0.2519 | −69.99 |
| 3000 | 14.97 ± 0.03 | 0.037 ± 0.001 | 0.2456 | −48.51 |
| 2400 | 13.24 ± 0.02 | 0.047 ± 0.002 | 0.2381 | −35.99 |
| 2000 | 11.80 ± 0.02 | 0.060 ± 0.002 | 0.2304 | −27.91 |
| 1700 | 10.54 ± 0.02 | 0.073 ± 0.002 | 0.2224 | −22.04 |
| 1450 | 9.26 ± 0.02 | 0.083 ± 0.002 | 0.2129 | −17.35 |
| 1200 | 7.79 ± 0.02 | 0.096 ± 0.004 | 0.2000 | −12.89 |
| 1050 | 6.85 ± 0.01 | 0.105 ± 0.003 | 0.1902 | −10.36 |
| 900 | 5.80 ± 0.01 | 0.108 ± 0.002 | 0.1776 | −7.98 |
| 780 | 4.90 ± 0.01 | 0.121 ± 0.002 | 0.1651 | −6.20 |
| 736 | 4.55 ± 0.01 | 0.122 ± 0.002 | 0.1599 | −5.58 |
| 706 | 4.31 ± 0.01 | 0.130 ± 0.002 | 0.1559 | −5.18 |
| 680 | 4.11 ± 0.00 | 0.129 ± 0.002 | 0.1525 | −4.83 |
| 647 | 3.83 ± 0.00 | 0.130 ± 0.001 | 0.1477 | −4.40 |
| 618 | 3.59 ± 0.00 | 0.128 ± 0.002 | 0.1433 | −4.04 |
| 600 | 3.44 ± 0.00 | 0.131 ± 0.001 | 0.1404 | −3.82 |
| 559 | 3.09 ± 0.00 | 0.127 ± 0.001 | 0.1334 | −3.33 |
| 520 | 2.77 ± 0.00 | 0.128 ± 0.002 | 0.1266 | −2.90 |
| 500 | 2.60 ± 0.00 | 0.131 ± 0.002 | 0.1227 | −2.68 |
| 471 | 2.36 ± 0.00 | 0.127 ± 0.001 | 0.1169 | −2.38 |
| 450 | 2.19 ± 0.00 | 0.127 ± 0.002 | 0.1125 | −2.18 |
| 390 | 1.73 ± 0.00 | 0.112 ± 0.003 | 0.0997 | −1.62 |
| 340 | 1.38 ± 0.00 | 0.099 ± 0.004 | 0.0888 | −1.22 |
| 300 | 1.13 ± 0.00 | 0.087 ± 0.003 | 0.0797 | −0.93 |
| 260 | 0.92 ± 0.00 | 0.075 ± 0.002 | 0.0707 | −0.67 |
| 225 | 0.76 ± 0.00 | 0.072 ± 0.003 | 0.0631 | −0.46 |
| 195 | 0.62 ± 0.00 | 0.068 ± 0.004 | 0.0554 | −0.31 |
| 170 | 0.51 ± 0.00 | 0.070 ± 0.003 | 0.0485 | −0.20 |
| 145 | 0.39 ± 0.00 | 0.080 ± 0.004 | 0.0396 | −0.10 |
| 125 | 0.30 ± 0.00 | 0.070 ± 0.005 | 0.0317 | −0.04 |
| 105 | 0.21 ± 0.00 | 0.060 ± 0.004 | 0.0224 | 0.01 |
| 90 | 0.15 ± 0.00 | 0.049 ± 0.006 | 0.0152 | 0.03 |
| 75 | 0.11 ± 0.00 | 0.033 ± 0.005 | 0.0087 | 0.05 |
| 62 | 0.08 ± 0.00 | 0.013 ± 0.003 | 0.0040 | 0.06 |
| 50 | 0.06 ± 0.00 | 0.004 ± 0.002 | 0.0012 | 0.06 |
| 40 | 0.06 ± 0.00 | 0.001 ± 0.001 | 0.0003 | 0.06 |

Order of Sb/Bi in those boxes. α is the Warren–Cowley parameter of a shell, with its number of neighbours: negative where unlike neighbours are commoner than by chance. The strongest wave's share of the occupations' variance, and the correlation beyond a quarter of the box along each axis (a root mean square), are near 0 without long-range order. Both leave out the order that comes from each element's preference for kinds of site, which the next table has, so they are also 0 in a crystal that is fully ordered in that way
| T (K) | α at 3.92 Å (12.1) | Strongest wave | Far along a | Far along b | Far along c |
| --- | --- | --- | --- | --- | --- |
| 40000 | −0.002 | 0.033 | 0.03 | 0.03 | 0.03 |
| 16000 | −0.002 | 0.033 | 0.03 | 0.03 | 0.03 |
| 9000 | 0.000 | 0.034 | 0.03 | 0.03 | 0.03 |
| 6000 | 0.003 | 0.033 | 0.03 | 0.03 | 0.03 |
| 4000 | 0.006 | 0.033 | 0.03 | 0.03 | 0.03 |
| 3000 | 0.013 | 0.034 | 0.03 | 0.03 | 0.03 |
| 2400 | 0.019 | 0.034 | 0.03 | 0.03 | 0.03 |
| 2000 | 0.027 | 0.034 | 0.03 | 0.03 | 0.03 |
| 1700 | 0.036 | 0.034 | 0.03 | 0.03 | 0.03 |
| 1450 | 0.045 | 0.033 | 0.03 | 0.03 | 0.03 |
| 1200 | 0.056 | 0.033 | 0.03 | 0.03 | 0.03 |
| 1050 | 0.065 | 0.032 | 0.03 | 0.03 | 0.03 |
| 900 | 0.077 | 0.030 | 0.03 | 0.03 | 0.03 |
| 780 | 0.088 | 0.029 | 0.03 | 0.03 | 0.03 |
| 736 | 0.093 | 0.028 | 0.03 | 0.03 | 0.03 |
| 706 | 0.096 | 0.028 | 0.03 | 0.03 | 0.03 |
| 680 | 0.100 | 0.027 | 0.03 | 0.03 | 0.03 |
| 647 | 0.104 | 0.027 | 0.03 | 0.03 | 0.03 |
| 618 | 0.108 | 0.026 | 0.03 | 0.03 | 0.03 |
| 600 | 0.111 | 0.026 | 0.03 | 0.03 | 0.03 |
| 559 | 0.118 | 0.025 | 0.03 | 0.02 | 0.03 |
| 520 | 0.123 | 0.025 | 0.02 | 0.02 | 0.03 |
| 500 | 0.127 | 0.024 | 0.03 | 0.02 | 0.03 |
| 471 | 0.133 | 0.023 | 0.02 | 0.02 | 0.03 |
| 450 | 0.137 | 0.023 | 0.02 | 0.02 | 0.02 |
| 390 | 0.148 | 0.021 | 0.02 | 0.02 | 0.02 |
| 340 | 0.159 | 0.020 | 0.02 | 0.02 | 0.02 |
| 300 | 0.168 | 0.019 | 0.02 | 0.02 | 0.02 |
| 260 | 0.180 | 0.017 | 0.02 | 0.02 | 0.02 |
| 225 | 0.190 | 0.016 | 0.02 | 0.02 | 0.02 |
| 195 | 0.200 | 0.014 | 0.02 | 0.01 | 0.02 |
| 170 | 0.210 | 0.011 | 0.01 | 0.01 | 0.01 |
| 145 | 0.222 | 0.009 | 0.01 | 0.01 | 0.01 |
| 125 | 0.231 | 0.007 | 0.01 | 0.01 | 0.01 |
| 105 | 0.241 | 0.004 | 0.00 | 0.00 | 0.01 |
| 90 | 0.248 | 0.002 | 0.00 | 0.00 | 0.00 |
| 75 | 0.252 | 0.001 | 0.00 | 0.00 | 0.00 |
| 62 | 0.255 | 0.000 | 0.00 | 0.00 | 0.00 |
| 50 | 0.257 | 0.000 | 0.00 | 0.00 | 0.00 |
| 40 | 0.257 | 0.000 | 0.00 | 0.00 | 0.00 |

The three sizes side by side, as 2×6×1 / 4×6×2 / 4×12×2 cells, with about 2667 / 601 / 246 kept sweeps at each temperature. A larger box whose energy stays above a smaller one's may have fallen out of equilibrium, and its entropy is then too high
| T (K) | Energy (meV/atom) | Heat capacity (k per shared site) | Strongest wave of Sb/Bi |
| --- | --- | --- | --- |
| 40000 | 23.01 / 22.97 / 22.96 | 0.00 / 0.00 / 0.00 | 0.21 / 0.06 / 0.03 |
| 16000 | 21.83 / 21.91 / 21.91 | 0.00 / 0.00 / 0.00 | 0.21 / 0.06 / 0.03 |
| 9000 | 20.51 / 20.47 / 20.50 | 0.01 / 0.01 / 0.01 | 0.21 / 0.06 / 0.03 |
| 6000 | 18.99 / 19.01 / 18.96 | 0.01 / 0.01 / 0.01 | 0.21 / 0.06 / 0.03 |
| 4000 | 16.78 / 16.80 / 16.83 | 0.02 / 0.02 / 0.02 | 0.21 / 0.06 / 0.03 |
| 3000 | 14.91 / 14.93 / 14.97 | 0.04 / 0.04 / 0.04 | 0.21 / 0.06 / 0.03 |
| 2400 | 13.23 / 13.27 / 13.24 | 0.05 / 0.05 / 0.05 | 0.20 / 0.06 / 0.03 |
| 2000 | 11.79 / 11.84 / 11.80 | 0.06 / 0.06 / 0.06 | 0.20 / 0.06 / 0.03 |
| 1700 | 10.45 / 10.49 / 10.54 | 0.07 / 0.07 / 0.07 | 0.20 / 0.06 / 0.03 |
| 1450 | 9.19 / 9.23 / 9.26 | 0.09 / 0.09 / 0.08 | 0.19 / 0.06 / 0.03 |
| 1200 | 7.76 / 7.79 / 7.79 | 0.09 / 0.09 / 0.10 | 0.19 / 0.06 / 0.03 |
| 1050 | 6.77 / 6.84 / 6.85 | 0.10 / 0.11 / 0.10 | 0.18 / 0.06 / 0.03 |
| 900 | 5.78 / 5.79 / 5.80 | 0.11 / 0.11 / 0.11 | 0.17 / 0.06 / 0.03 |
| 780 | 4.83 / 4.90 / 4.90 | 0.12 / 0.12 / 0.12 | 0.16 / 0.05 / 0.03 |
| 736 | 4.50 / 4.55 / 4.55 | 0.12 / 0.12 / 0.12 | 0.16 / 0.05 / 0.03 |
| 706 | 4.28 / 4.31 / 4.31 | 0.13 / 0.12 / 0.13 | 0.16 / 0.05 / 0.03 |
| 680 | 4.04 / 4.10 / 4.11 | 0.13 / 0.13 / 0.13 | 0.15 / 0.05 / 0.03 |
| 647 | 3.78 / 3.83 / 3.83 | 0.12 / 0.13 / 0.13 | 0.15 / 0.05 / 0.03 |
| 618 | 3.53 / 3.58 / 3.59 | 0.13 / 0.13 / 0.13 | 0.14 / 0.05 / 0.03 |
| 600 | 3.39 / 3.44 / 3.44 | 0.13 / 0.13 / 0.13 | 0.14 / 0.05 / 0.03 |
| 559 | 3.05 / 3.09 / 3.09 | 0.13 / 0.13 / 0.13 | 0.14 / 0.05 / 0.03 |
| 520 | 2.72 / 2.76 / 2.77 | 0.13 / 0.13 / 0.13 | 0.13 / 0.04 / 0.02 |
| 500 | 2.54 / 2.59 / 2.60 | 0.13 / 0.13 / 0.13 | 0.13 / 0.04 / 0.02 |
| 471 | 2.31 / 2.35 / 2.36 | 0.12 / 0.13 / 0.13 | 0.12 / 0.04 / 0.02 |
| 450 | 2.14 / 2.19 / 2.19 | 0.12 / 0.13 / 0.13 | 0.12 / 0.04 / 0.02 |
| 390 | 1.69 / 1.72 / 1.73 | 0.11 / 0.12 / 0.11 | 0.11 / 0.04 / 0.02 |
| 340 | 1.36 / 1.38 / 1.38 | 0.10 / 0.10 / 0.10 | 0.10 / 0.04 / 0.02 |
| 300 | 1.10 / 1.14 / 1.13 | 0.09 / 0.09 / 0.09 | 0.09 / 0.03 / 0.02 |
| 260 | 0.89 / 0.92 / 0.92 | 0.07 / 0.08 / 0.07 | 0.08 / 0.03 / 0.02 |
| 225 | 0.74 / 0.75 / 0.76 | 0.07 / 0.07 / 0.07 | 0.07 / 0.03 / 0.02 |
| 195 | 0.60 / 0.62 / 0.62 | 0.07 / 0.06 / 0.07 | 0.06 / 0.02 / 0.01 |
| 170 | 0.48 / 0.51 / 0.51 | 0.07 / 0.07 / 0.07 | 0.05 / 0.02 / 0.01 |
| 145 | 0.36 / 0.39 / 0.39 | 0.08 / 0.08 / 0.08 | 0.03 / 0.01 / 0.01 |
| 125 | 0.25 / 0.30 / 0.30 | 0.08 / 0.07 / 0.07 | 0.02 / 0.01 / 0.01 |
| 105 | 0.16 / 0.20 / 0.21 | 0.07 / 0.06 / 0.06 | 0.01 / 0.01 / 0.00 |
| 90 | 0.10 / 0.14 / 0.15 | 0.05 / 0.06 / 0.05 | 0.00 / 0.00 / 0.00 |
| 75 | 0.07 / 0.10 / 0.11 | 0.01 / 0.04 / 0.03 | 0.00 / 0.00 / 0.00 |
| 62 | 0.06 / 0.07 / 0.08 | 0.00 / 0.01 / 0.01 | 0.00 / 0.00 / 0.00 |
| 50 | 0.06 / 0.06 / 0.06 | 0.00 / 0.01 / 0.00 | 0.00 / 0.00 / 0.00 |
| 40 | 0.06 / 0.06 / 0.06 | 0.00 / 0.00 / 0.00 | 0.00 / 0.00 / 0.00 |
